# Tests for magnetic moments: K2TlAgHg2Sb6O18

The nominal charges in K2TlAgHg2Sb6O18 are K +1, Tl +1, Ag +1, Hg +1, Sb +5 and O -2.

Our DFT code, spin-polarised r²SCAN, polymorph F1-15, seeded moments: parallel (some lines and columns)
Crystal: 60 atoms, lattice volume = 846.196 Å³
Starting moments: Σ|m| = 60 μB on 60 of 60 sites
SCF iter   1: F=-198014.159796 eV  dr2=8.61e1  M=0.002 μB ∫|m|=8.590 μB
SCF iter   2: F=-198039.878753 eV  dr2=3.60e1  M=0.000 μB ∫|m|=6.072 μB
SCF iter  10: F=-198055.534204 eV  dr2=4.22e-5  M=0.000 μB ∫|m|=0.225 μB
SCF iter  18: F=-198055.535218 eV  dr2=1.44e-10  M=0.000 μB ∫|m|=0.000 μB
SCF converged after 18 iterations
Magnetization: 0.0000 μB (288.0000 up, 288.0000 down)
Absolute magnetization: 0.0001 μB (∫|ρ↑−ρ↓|, with the PAW one-centre terms)
E sigma→0 (E₀):  -198055.535218 eV

Our DFT code, spin-polarised r²SCAN, polymorph F1-15, seeded moments: opposed 1 (some lines and columns)
Crystal: 60 atoms, lattice volume = 846.196 Å³
Starting moments: Σ|m| = 60 μB on 60 of 60 sites
SCF iter   1: F=-198011.702859 eV  dr2=8.68e1  M=0.000 μB ∫|m|=10.629 μB
SCF iter   2: F=-198038.924823 eV  dr2=3.59e1  M=0.000 μB ∫|m|=8.216 μB
SCF iter  10: F=-198055.533845 eV  dr2=7.42e-5  M=0.000 μB ∫|m|=0.244 μB
SCF iter  18: F=-198055.535218 eV  dr2=1.06e-10  M=0.000 μB ∫|m|=0.000 μB
SCF converged after 18 iterations
Magnetization: 0.0000 μB (288.0000 up, 288.0000 down)
Absolute magnetization: 0.0001 μB (∫|ρ↑−ρ↓|, with the PAW one-centre terms)
E sigma→0 (E₀):  -198055.535218 eV

Our DFT code, spin-polarised r²SCAN, polymorph F1-15, seeded moments: opposed 2 (some lines and columns)
Crystal: 60 atoms, lattice volume = 846.196 Å³
Starting moments: Σ|m| = 60 μB on 60 of 60 sites
SCF iter   1: F=-198011.509444 eV  dr2=8.71e1  M=0.000 μB ∫|m|=10.417 μB
SCF iter   2: F=-198038.971851 eV  dr2=3.59e1  M=0.000 μB ∫|m|=7.975 μB
SCF iter  10: F=-198055.533844 eV  dr2=7.54e-5  M=0.000 μB ∫|m|=0.242 μB
SCF iter  19: F=-198055.535218 eV  dr2=3.11e-11  M=0.000 μB ∫|m|=0.000 μB
SCF converged after 19 iterations
Magnetization: 0.0000 μB (288.0000 up, 288.0000 down)
Absolute magnetization: 0.0000 μB (∫|ρ↑−ρ↓|, with the PAW one-centre terms)
E sigma→0 (E₀):  -198055.535218 eV

Our DFT code, spin-polarised r²SCAN, polymorph F1-3, seeded moments: parallel (some lines and columns)
Crystal: 60 atoms, lattice volume = 846.348 Å³
Starting moments: Σ|m| = 60 μB on 60 of 60 sites
SCF iter   1: F=-198014.239162 eV  dr2=8.61e1  M=0.002 μB ∫|m|=8.578 μB
SCF iter   2: F=-198039.968613 eV  dr2=3.59e1  M=0.000 μB ∫|m|=6.072 μB
SCF iter  10: F=-198055.602670 eV  dr2=3.94e-5  M=0.000 μB ∫|m|=0.224 μB
SCF iter  18: F=-198055.603671 eV  dr2=9.75e-11  M=0.000 μB ∫|m|=0.000 μB
SCF converged after 18 iterations
Magnetization: 0.0000 μB (288.0000 up, 288.0000 down)
Absolute magnetization: 0.0001 μB (∫|ρ↑−ρ↓|, with the PAW one-centre terms)
E sigma→0 (E₀):  -198055.603671 eV

Our DFT code, spin-polarised r²SCAN, polymorph F1-3, seeded moments: opposed 1 (some lines and columns)
Crystal: 60 atoms, lattice volume = 846.348 Å³
Starting moments: Σ|m| = 60 μB on 60 of 60 sites
SCF iter   1: F=-198011.681917 eV  dr2=8.69e1  M=0.000 μB ∫|m|=10.671 μB
SCF iter   2: F=-198039.021674 eV  dr2=3.58e1  M=0.000 μB ∫|m|=8.238 μB
SCF iter  10: F=-198055.602391 eV  dr2=6.94e-5  M=0.000 μB ∫|m|=0.235 μB
SCF iter  19: F=-198055.603671 eV  dr2=2.31e-11  M=0.000 μB ∫|m|=0.000 μB
SCF converged after 19 iterations
Magnetization: 0.0000 μB (288.0000 up, 288.0000 down)
Absolute magnetization: 0.0000 μB (∫|ρ↑−ρ↓|, with the PAW one-centre terms)
E sigma→0 (E₀):  -198055.603671 eV

Our DFT code, spin-polarised r²SCAN, polymorph F1-3, seeded moments: opposed 2 (some lines and columns)
Crystal: 60 atoms, lattice volume = 846.348 Å³
Starting moments: Σ|m| = 60 μB on 60 of 60 sites
SCF iter   1: F=-198011.253804 eV  dr2=8.74e1  M=0.000 μB ∫|m|=10.310 μB
SCF iter   2: F=-198039.042479 eV  dr2=3.58e1  M=0.000 μB ∫|m|=7.864 μB
SCF iter  10: F=-198055.602388 eV  dr2=7.10e-5  M=0.000 μB ∫|m|=0.234 μB
SCF iter  19: F=-198055.603671 eV  dr2=3.08e-11  M=0.000 μB ∫|m|=0.000 μB
SCF converged after 19 iterations
Magnetization: 0.0000 μB (288.0000 up, 288.0000 down)
Absolute magnetization: 0.0000 μB (∫|ρ↑−ρ↓|, with the PAW one-centre terms)
E sigma→0 (E₀):  -198055.603671 eV

Our DFT code, spin-polarised r²SCAN, polymorph S167, seeded moments: parallel (some lines and columns)
Crystal: 60 atoms, lattice volume = 845.225 Å³
Starting moments: Σ|m| = 60 μB on 60 of 60 sites
SCF iter   1: F=-198013.742762 eV  dr2=8.68e1  M=0.008 μB ∫|m|=8.598 μB
SCF iter   2: F=-198039.478728 eV  dr2=3.65e1  M=0.000 μB ∫|m|=6.079 μB
SCF iter  10: F=-198055.348666 eV  dr2=3.82e-5  M=0.000 μB ∫|m|=0.230 μB
SCF iter  18: F=-198055.349723 eV  dr2=1.11e-10  M=0.000 μB ∫|m|=0.000 μB
SCF converged after 18 iterations
Magnetization: 0.0000 μB (288.0000 up, 288.0000 down)
Absolute magnetization: 0.0001 μB (∫|ρ↑−ρ↓|, with the PAW one-centre terms)
E sigma→0 (E₀):  -198055.349723 eV

Our DFT code, spin-polarised r²SCAN, polymorph S167, seeded moments: opposed 1 (some lines and columns)
Crystal: 60 atoms, lattice volume = 845.225 Å³
Starting moments: Σ|m| = 60 μB on 60 of 60 sites
SCF iter   1: F=-198011.293474 eV  dr2=8.74e1  M=0.000 μB ∫|m|=10.638 μB
SCF iter   2: F=-198038.524681 eV  dr2=3.64e1  M=0.000 μB ∫|m|=8.229 μB
SCF iter  10: F=-198055.348331 eV  dr2=6.54e-5  M=0.000 μB ∫|m|=0.246 μB
SCF iter  19: F=-198055.349723 eV  dr2=2.58e-11  M=0.000 μB ∫|m|=0.000 μB
SCF converged after 19 iterations
Magnetization: 0.0000 μB (288.0000 up, 288.0000 down)
Absolute magnetization: 0.0000 μB (∫|ρ↑−ρ↓|, with the PAW one-centre terms)
E sigma→0 (E₀):  -198055.349723 eV

Our DFT code, spin-polarised r²SCAN, polymorph S167, seeded moments: opposed 2 (some lines and columns)
Crystal: 60 atoms, lattice volume = 845.225 Å³
Starting moments: Σ|m| = 60 μB on 60 of 60 sites
SCF iter   1: F=-198011.073107 eV  dr2=8.77e1  M=0.000 μB ∫|m|=10.244 μB
SCF iter   2: F=-198038.577621 eV  dr2=3.64e1  M=0.000 μB ∫|m|=7.847 μB
SCF iter  10: F=-198055.348422 eV  dr2=6.70e-5  M=0.000 μB ∫|m|=0.236 μB
SCF iter  19: F=-198055.349723 eV  dr2=2.34e-11  M=0.000 μB ∫|m|=0.000 μB
SCF converged after 19 iterations
Magnetization: 0.0000 μB (288.0000 up, 288.0000 down)
Absolute magnetization: 0.0000 μB (∫|ρ↑−ρ↓|, with the PAW one-centre terms)
E sigma→0 (E₀):  -198055.349723 eV

Our DFT code, spin-polarised r²SCAN, polymorph S175, seeded moments: parallel (some lines and columns)
Crystal: 60 atoms, lattice volume = 850.084 Å³
Starting moments: Σ|m| = 60 μB on 60 of 60 sites
SCF iter   1: F=-198012.062079 eV  dr2=8.89e1  M=0.002 μB ∫|m|=8.611 μB
SCF iter   2: F=-198039.227545 eV  dr2=3.68e1  M=0.000 μB ∫|m|=6.084 μB
SCF iter  10: F=-198055.391060 eV  dr2=4.07e-5  M=0.000 μB ∫|m|=0.234 μB
SCF iter  18: F=-198055.392146 eV  dr2=2.03e-10  M=0.000 μB ∫|m|=0.000 μB
SCF converged after 18 iterations
Magnetization: 0.0000 μB (288.0000 up, 288.0000 down)
Absolute magnetization: 0.0001 μB (∫|ρ↑−ρ↓|, with the PAW one-centre terms)
E sigma→0 (E₀):  -198055.392146 eV

Our DFT code, spin-polarised r²SCAN, polymorph S175, seeded moments: opposed 1 (some lines and columns)
Crystal: 60 atoms, lattice volume = 850.084 Å³
Starting moments: Σ|m| = 60 μB on 60 of 60 sites
SCF iter   1: F=-198009.153417 eV  dr2=9.01e1  M=0.000 μB ∫|m|=10.625 μB
SCF iter   2: F=-198038.305251 eV  dr2=3.67e1  M=0.000 μB ∫|m|=8.158 μB
SCF iter  10: F=-198055.391148 eV  dr2=7.34e-5  M=0.000 μB ∫|m|=0.207 μB
SCF iter  19: F=-198055.392146 eV  dr2=2.59e-11  M=0.000 μB ∫|m|=0.000 μB
SCF converged after 19 iterations
Magnetization: 0.0000 μB (288.0000 up, 288.0000 down)
Absolute magnetization: 0.0000 μB (∫|ρ↑−ρ↓|, with the PAW one-centre terms)
E sigma→0 (E₀):  -198055.392146 eV

Our DFT code, spin-polarised r²SCAN, polymorph S175, seeded moments: opposed 2 (some lines and columns)
Crystal: 60 atoms, lattice volume = 850.084 Å³
Starting moments: Σ|m| = 60 μB on 60 of 60 sites
SCF iter   1: F=-198009.575975 eV  dr2=8.97e1  M=0.000 μB ∫|m|=10.330 μB
SCF iter   2: F=-198038.359615 eV  dr2=3.67e1  M=0.000 μB ∫|m|=7.928 μB
SCF iter  10: F=-198055.390864 eV  dr2=7.79e-5  M=0.000 μB ∫|m|=0.234 μB
SCF iter  19: F=-198055.392146 eV  dr2=2.75e-11  M=0.000 μB ∫|m|=0.000 μB
SCF converged after 19 iterations
Magnetization: 0.0000 μB (288.0000 up, 288.0000 down)
Absolute magnetization: 0.0000 μB (∫|ρ↑−ρ↓|, with the PAW one-centre terms)
E sigma→0 (E₀):  -198055.392146 eV

Our DFT code, spin-polarised r²SCAN, polymorph S294, seeded moments: parallel (some lines and columns)
Crystal: 60 atoms, lattice volume = 845.694 Å³
Starting moments: Σ|m| = 60 μB on 60 of 60 sites
SCF iter   1: F=-198007.301177 eV  dr2=9.26e1  M=1.027 μB ∫|m|=8.854 μB
SCF iter   2: F=-198039.809613 eV  dr2=3.59e1  M=0.000 μB ∫|m|=6.132 μB
SCF iter  10: F=-198055.332199 eV  dr2=5.69e-5  M=0.000 μB ∫|m|=0.176 μB
SCF iter  18: F=-198055.332839 eV  dr2=1.36e-10  M=0.000 μB ∫|m|=0.000 μB
SCF converged after 18 iterations
Magnetization: 0.0000 μB (288.0000 up, 288.0000 down)
Absolute magnetization: 0.0001 μB (∫|ρ↑−ρ↓|, with the PAW one-centre terms)
E sigma→0 (E₀):  -198055.332839 eV

Our DFT code, spin-polarised r²SCAN, polymorph S294, seeded moments: opposed 1 (some lines and columns)
Crystal: 60 atoms, lattice volume = 845.694 Å³
Starting moments: Σ|m| = 60 μB on 60 of 60 sites
SCF iter   1: F=-198009.483736 eV  dr2=8.92e1  M=0.000 μB ∫|m|=10.615 μB
SCF iter   2: F=-198038.383986 eV  dr2=3.64e1  M=0.000 μB ∫|m|=8.174 μB
SCF iter  10: F=-198055.331577 eV  dr2=6.87e-5  M=0.000 μB ∫|m|=0.234 μB
SCF iter  19: F=-198055.332839 eV  dr2=2.28e-11  M=0.000 μB ∫|m|=0.000 μB
SCF converged after 19 iterations
Magnetization: 0.0000 μB (288.0000 up, 288.0000 down)
Absolute magnetization: 0.0001 μB (∫|ρ↑−ρ↓|, with the PAW one-centre terms)
E sigma→0 (E₀):  -198055.332839 eV

Our DFT code, spin-polarised r²SCAN, polymorph S294, seeded moments: opposed 2 (some lines and columns)
Crystal: 60 atoms, lattice volume = 845.694 Å³
Starting moments: Σ|m| = 60 μB on 60 of 60 sites
SCF iter   1: F=-198009.424965 eV  dr2=8.94e1  M=0.000 μB ∫|m|=10.474 μB
SCF iter   2: F=-198038.506440 eV  dr2=3.64e1  M=0.000 μB ∫|m|=7.973 μB
SCF iter  10: F=-198055.331651 eV  dr2=6.00e-5  M=0.000 μB ∫|m|=0.228 μB
SCF iter  19: F=-198055.332839 eV  dr2=2.24e-11  M=0.000 μB ∫|m|=0.000 μB
SCF converged after 19 iterations
Magnetization: 0.0000 μB (288.0000 up, 288.0000 down)
Absolute magnetization: 0.0000 μB (∫|ρ↑−ρ↓|, with the PAW one-centre terms)
E sigma→0 (E₀):  -198055.332839 eV

Our DFT code, spin-polarised r²SCAN, polymorph S33, seeded moments: parallel (some lines and columns)
Crystal: 60 atoms, lattice volume = 848.105 Å³
Starting moments: Σ|m| = 60 μB on 60 of 60 sites
SCF iter   1: F=-198011.883758 eV  dr2=8.86e1  M=0.320 μB ∫|m|=8.655 μB
SCF iter   2: F=-198033.141376 eV  dr2=4.80e1  M=0.000 μB ∫|m|=6.183 μB
SCF iter  10: F=-198055.551782 eV  dr2=8.12e-5  M=0.000 μB ∫|m|=0.245 μB
SCF iter  18: F=-198055.552984 eV  dr2=4.27e-10  M=0.000 μB ∫|m|=0.000 μB
SCF converged after 18 iterations
Magnetization: 0.0000 μB (288.0000 up, 288.0000 down)
Absolute magnetization: 0.0001 μB (∫|ρ↑−ρ↓|, with the PAW one-centre terms)
E sigma→0 (E₀):  -198055.552984 eV

Our DFT code, spin-polarised r²SCAN, polymorph S33, seeded moments: opposed 1 (some lines and columns)
Crystal: 60 atoms, lattice volume = 848.105 Å³
Starting moments: Σ|m| = 60 μB on 60 of 60 sites
SCF iter   1: F=-198010.607503 eV  dr2=8.83e1  M=0.000 μB ∫|m|=10.598 μB
SCF iter   2: F=-198038.826791 eV  dr2=3.61e1  M=0.000 μB ∫|m|=8.202 μB
SCF iter  10: F=-198055.551767 eV  dr2=6.96e-5  M=0.000 μB ∫|m|=0.230 μB
SCF iter  19: F=-198055.552984 eV  dr2=2.91e-11  M=0.000 μB ∫|m|=0.000 μB
SCF converged after 19 iterations
Magnetization: 0.0000 μB (288.0000 up, 288.0000 down)
Absolute magnetization: 0.0000 μB (∫|ρ↑−ρ↓|, with the PAW one-centre terms)
E sigma→0 (E₀):  -198055.552984 eV

Our DFT code, spin-polarised r²SCAN, polymorph S33, seeded moments: opposed 2 (some lines and columns)
Crystal: 60 atoms, lattice volume = 848.105 Å³
Starting moments: Σ|m| = 60 μB on 60 of 60 sites
SCF iter   1: F=-198010.150760 eV  dr2=8.88e1  M=0.000 μB ∫|m|=10.357 μB
SCF iter   2: F=-198038.816470 eV  dr2=3.61e1  M=0.000 μB ∫|m|=7.957 μB
SCF iter  10: F=-198055.551772 eV  dr2=6.48e-5  M=0.000 μB ∫|m|=0.227 μB
SCF iter  19: F=-198055.552984 eV  dr2=2.45e-11  M=0.000 μB ∫|m|=0.000 μB
SCF converged after 19 iterations
Magnetization: 0.0000 μB (288.0000 up, 288.0000 down)
Absolute magnetization: 0.0000 μB (∫|ρ↑−ρ↓|, with the PAW one-centre terms)
E sigma→0 (E₀):  -198055.552984 eV

Our DFT code, spin-polarised r²SCAN, polymorph S340, seeded moments: parallel (some lines and columns)
Crystal: 60 atoms, lattice volume = 850.989 Å³
Starting moments: Σ|m| = 60 μB on 60 of 60 sites
SCF iter   1: F=-198010.334469 eV  dr2=8.98e1  M=0.669 μB ∫|m|=8.728 μB
SCF iter   2: F=-198032.473787 eV  dr2=4.89e1  M=0.000 μB ∫|m|=6.191 μB
SCF iter  10: F=-198055.313947 eV  dr2=1.75e-4  M=0.000 μB ∫|m|=0.256 μB
SCF iter  19: F=-198055.315284 eV  dr2=8.64e-11  M=0.000 μB ∫|m|=0.000 μB
SCF converged after 19 iterations
Magnetization: 0.0000 μB (288.0000 up, 288.0000 down)
Absolute magnetization: 0.0000 μB (∫|ρ↑−ρ↓|, with the PAW one-centre terms)
E sigma→0 (E₀):  -198055.315284 eV

Our DFT code, spin-polarised r²SCAN, polymorph S340, seeded moments: opposed 1 (some lines and columns)
Crystal: 60 atoms, lattice volume = 850.989 Å³
Starting moments: Σ|m| = 60 μB on 60 of 60 sites
SCF iter   1: F=-198010.131892 eV  dr2=8.87e1  M=0.000 μB ∫|m|=10.625 μB
SCF iter   2: F=-198038.475719 eV  dr2=3.63e1  M=0.000 μB ∫|m|=8.206 μB
SCF iter  10: F=-198055.314057 eV  dr2=7.81e-5  M=0.000 μB ∫|m|=0.230 μB
SCF iter  18: F=-198055.315284 eV  dr2=1.16e-10  M=0.000 μB ∫|m|=0.000 μB
SCF converged after 18 iterations
Magnetization: 0.0000 μB (288.0000 up, 288.0000 down)
Absolute magnetization: 0.0001 μB (∫|ρ↑−ρ↓|, with the PAW one-centre terms)
E sigma→0 (E₀):  -198055.315284 eV

Our DFT code, spin-polarised r²SCAN, polymorph S340, seeded moments: opposed 2 (some lines and columns)
Crystal: 60 atoms, lattice volume = 850.989 Å³
Starting moments: Σ|m| = 60 μB on 60 of 60 sites
SCF iter   1: F=-198010.197340 eV  dr2=8.88e1  M=0.000 μB ∫|m|=10.211 μB
SCF iter   2: F=-198038.543867 eV  dr2=3.63e1  M=0.000 μB ∫|m|=7.833 μB
SCF iter  10: F=-198055.314220 eV  dr2=7.48e-5  M=0.000 μB ∫|m|=0.214 μB
SCF iter  19: F=-198055.315284 eV  dr2=2.84e-11  M=0.000 μB ∫|m|=0.000 μB
SCF converged after 19 iterations
Magnetization: 0.0000 μB (288.0000 up, 288.0000 down)
Absolute magnetization: 0.0000 μB (∫|ρ↑−ρ↓|, with the PAW one-centre terms)
E sigma→0 (E₀):  -198055.315284 eV

Our DFT code, spin-polarised r²SCAN, polymorph S349, seeded moments: parallel (some lines and columns)
Crystal: 60 atoms, lattice volume = 842.844 Å³
Starting moments: Σ|m| = 60 μB on 60 of 60 sites
SCF iter   1: F=-198001.682528 eV  dr2=9.78e1  M=2.001 μB ∫|m|=9.457 μB
SCF iter   2: F=-198039.857812 eV  dr2=3.56e1  M=0.000 μB ∫|m|=6.171 μB
SCF iter  10: F=-198055.330267 eV  dr2=9.32e-5  M=0.000 μB ∫|m|=0.175 μB
SCF iter  18: F=-198055.330929 eV  dr2=1.36e-10  M=0.000 μB ∫|m|=0.000 μB
SCF converged after 18 iterations
Magnetization: 0.0000 μB (288.0000 up, 288.0000 down)
Absolute magnetization: 0.0001 μB (∫|ρ↑−ρ↓|, with the PAW one-centre terms)
E sigma→0 (E₀):  -198055.330929 eV

Our DFT code, spin-polarised r²SCAN, polymorph S349, seeded moments: opposed 1 (some lines and columns)
Crystal: 60 atoms, lattice volume = 842.844 Å³
Starting moments: Σ|m| = 60 μB on 60 of 60 sites
SCF iter   1: F=-198007.846623 eV  dr2=9.07e1  M=-0.000 μB ∫|m|=10.654 μB
SCF iter   2: F=-198038.168066 eV  dr2=3.64e1  M=0.000 μB ∫|m|=8.166 μB
SCF iter  10: F=-198055.329958 eV  dr2=7.00e-5  M=0.000 μB ∫|m|=0.202 μB
SCF iter  19: F=-198055.330929 eV  dr2=1.86e-11  M=0.000 μB ∫|m|=0.000 μB
SCF converged after 19 iterations
Magnetization: 0.0000 μB (288.0000 up, 288.0000 down)
Absolute magnetization: 0.0000 μB (∫|ρ↑−ρ↓|, with the PAW one-centre terms)
E sigma→0 (E₀):  -198055.330929 eV

Our DFT code, spin-polarised r²SCAN, polymorph S349, seeded moments: opposed 2 (some lines and columns)
Crystal: 60 atoms, lattice volume = 842.844 Å³
Starting moments: Σ|m| = 60 μB on 60 of 60 sites
SCF iter   1: F=-198007.958300 eV  dr2=9.07e1  M=-0.000 μB ∫|m|=10.533 μB
SCF iter   2: F=-198038.346512 eV  dr2=3.63e1  M=0.000 μB ∫|m|=8.002 μB
SCF iter  10: F=-198055.330092 eV  dr2=6.46e-5  M=0.000 μB ∫|m|=0.185 μB
SCF iter  19: F=-198055.330929 eV  dr2=1.88e-11  M=0.000 μB ∫|m|=0.000 μB
SCF converged after 19 iterations
Magnetization: 0.0000 μB (288.0000 up, 288.0000 down)
Absolute magnetization: 0.0000 μB (∫|ρ↑−ρ↓|, with the PAW one-centre terms)
E sigma→0 (E₀):  -198055.330929 eV
